# A swap for S281: BaEuZnBr6

Its self-consistent runs, the preliminary ones and those for corrections included. Energies and band edges depend on the cutoff and k-points, and different programs and functionals share no zero. A gap that is reported also takes in k-points off these meshes
| Program | Functional | Cutoff (eV) | Cell | Å³/atom | k-points | Energy (eV) | Band edges on its mesh (eV) | Pressure (GPa) | Largest force (eV/Å) |
| --- | --- | --- | --- | --- | --- | --- | --- | --- | --- |
| Our DFT code | r2scan+rvv10 (spin) | 500 | Ba4Eu4Zn4Br24 | 31.428 | 6 | −139323.75704 | 6.4526 7.8604 | −0.092 | 0.0307 |
| Our DFT code | r2scan+rvv10 (spin) | 500 | Ba4Eu4Zn4Br24 | 31.312 | 6 | −139323.76102 | 6.4863 7.9166 | 0.001 | 0.0035 |
| Our DFT code | r2scan+rvv10 (spin) | 500 | Ba4Eu4Zn4Br24 | 31.312 | 12 | −139323.76185 | 6.4865 7.9165 | 0.001 | 0.0035 |
| Our DFT code | r2scan+rvv10 (spin) | 500 | Eu8Ba8Zn8Br48 | 31.312 | 4 | −278643.39628 | 7.1027 7.9199 |  | 0.0267 |
| Our DFT code | r2scan+rvv10 (spin) | 500 | Eu8Ba8Zn8Br48 | 31.312 | 4 | −278647.32993 | 6.5185 7.9109 | −0.011 | 0.0126 |
| Our DFT code | r2scan+rvv10 (spin) | 500 | Eu8Ba8Zn8Br48 | 31.312 | 4 | −278647.32550 | 6.5249 7.9277 | −0.010 | 0.0144 |
| Our DFT code | r2scan+rvv10 (spin) | 500 | Eu8Ba8Zn8Br48 | 31.312 | 4 | −278643.40909 | 7.2603 7.9131 | −0.024 | 0.0136 |
| Our DFT code | r2scan+rvv10 (spin) | 500 | Eu8Ba8Zn8Br48 | 31.312 | 4 | −278647.31584 | 6.5207 7.9255 | −0.003 | 0.0559 |
| Our DFT code | r2scan+rvv10 (spin) | 500 | Eu8Ba8Zn8Br48 | 31.312 | 4 | −278647.31789 | 6.5209 7.9263 | −0.012 | 0.0087 |
| Our DFT code | r2scan+rvv10 (spin) | 500 | Ba4Eu4Zn4Br24 | 31.312 | 5 | −139323.75961 | 6.4863 7.9166 | 0.002 | 0.0033 |
| Our DFT code | r2scan+rvv10 (spin) | 500 | Ba4Eu4Zn4Br24 | 31.312 | 12 | −139323.76185 | 6.4865 7.9165 |  |  |
| Our DFT code | r2scan+rvv10 (spin) | 500 | Eu8Ba8Zn8Br48 | 31.312 | 4 | −278647.30571 | 6.5058 7.9109 | −0.010 | 0.0145 |
| Our DFT code | r2scan+rvv10 (spin) | 500 | Eu8Ba8Zn8Br48 | 31.312 | 4 | −278647.30319 | 6.5076 7.9290 | −0.009 | 0.0146 |
| Our DFT code | r2scan+rvv10 (spin) | 500 | Ba4Eu4Zn4Br24 | 31.312 | 8 | −139323.76183 | 6.4863 7.9165 | 0.001 | 0.0035 |
| Our DFT code | r2scan+rvv10 (spin) | 500 | Eu8Ba8Zn8Br48 | 31.312 | 5 | −278647.33437 | 6.5183 7.9108 | −0.012 | 0.0126 |
| Our DFT code | r2scan+rvv10 (spin) | 500 | Eu8Ba8Zn8Br48 | 31.312 | 5 | −278647.32231 | 6.5210 7.9262 | −0.013 | 0.0087 |
| Our DFT code | r2scan+rvv10 (spin) | 500 | Eu8Ba8Zn8Br48 | 31.312 | 5 | −278647.31017 | 6.5060 7.9109 | −0.011 | 0.0145 |
| Our DFT code | r2scan+rvv10 (spin) | 500 | Ba8Eu8Zn8Br48 | 31.312 | 4 | −278647.51904 | 6.4877 7.9147 | −0.004 | 0.0067 |
